# More states and competing phases in DFT: Rb9Ca5Sn4H27

DFT here is VASP in r²SCAN+rVV10.

H, as DFT relaxed it:
I4/mmm; a 3.337, b 3.337, c 4.481, α 90.0, β 90.0, γ 90.0
H 4e 0.000 0.000 0.917
H–H contacts of 0.74 Å.

The relaxation of H on the coarser k-mesh, printed by the script:
step  energy/eV  volume/Å³  force/(eV/Å)  pressure/GPa  cycles
   1   -6.82535      23.56        0.0418        -0.071       6
   2   -6.82517     23.091        0.0496        -0.036       6
   3   -6.82555     24.623        0.0082        -0.163       8
   4   -6.82559     25.058        0.0033        -0.183      10
   5   -6.82563     25.383        0.0002        -0.197       8
   6   -6.82574     25.602        0.0082        -0.185       7
   7   -6.82579     25.501             0          -0.2       7
   8   -6.82585     25.142        0.0129        -0.216       7
   9   -6.82586     24.956        0.0004         -0.19       6

VASP's OSZICAR for H, on the final 12×12×14 k-mesh:
       N       E                     dE             d eps       ncg     rms          rms(c)
DAV:   1    -0.682567062122E+01   -0.68257E+01   -0.37428E-02 14716   0.824E-01    0.790E-02
DAV:   2    -0.682577607924E+01   -0.10546E-03   -0.33707E-04 18918   0.681E-02    0.543E-02
DAV:   3    -0.682588349948E+01   -0.10742E-03   -0.19390E-04 15118   0.629E-02    0.107E-02
DAV:   4    -0.682587500511E+01    0.84944E-05   -0.16418E-05 15070   0.179E-02    0.649E-03
DAV:   5    -0.682587942151E+01   -0.44164E-05   -0.47685E-06 16522   0.105E-02    0.102E-03
DAV:   6    -0.682587900385E+01    0.41766E-06   -0.10377E-07 16858   0.145E-03
   1 F= -.68258790E+01 E0= -.68258790E+01  d E =-.757493E-16

Rb3Ca2H7, as DFT relaxed it:
I4/mmm; a 4.471, b 4.471, c 23.634, α 90.0, β 90.0, γ 90.0
Rb 4e 0.500 0.500 0.814
Rb 2b 0.500 0.500 0.000
Ca 4e 0.500 0.500 0.596
H 2a 0.000 0.000 0.000
H 8g 0.000 0.500 0.905
H 4e 0.500 0.500 0.692
Rb has 9 or 12 H at 2.87–3.16 Å; Ca has 6 H at 2.24–2.29 Å.

The relaxation of Rb3Ca2H7 on the coarser k-mesh, printed by the script:
step   energy/eV  volume/Å³  force/(eV/Å)  pressure/GPa  cycles
   1  -100.56718    243.312        0.0448        -0.647       8
   2  -100.57942    238.478        0.0352        -0.243      14
   3  -100.58209    236.173        0.0089        -0.018      34

VASP's OSZICAR for Rb3Ca2H7, on the final 5×5×2 k-mesh:
       N       E                     dE             d eps       ncg     rms          rms(c)
DAV:   1    -0.100598562598E+03   -0.10060E+03   -0.19792E+00  2112   0.733E+00    0.638E+00
DAV:   2    -0.100594847560E+03    0.37150E-02   -0.17431E-01  2888   0.268E+00    0.324E+00
DAV:   3    -0.100582103529E+03    0.12744E-01   -0.45825E-02  2496   0.103E+00    0.228E+00
DAV:   4    -0.100584154835E+03   -0.20513E-02   -0.17617E-02  2824   0.638E-01    0.667E-01
DAV:   5    -0.100582523986E+03    0.16308E-02   -0.40800E-03  2504   0.345E-01    0.283E-01
DAV:   6    -0.100582319018E+03    0.20497E-03   -0.83426E-04  2936   0.135E-01    0.207E-01
DAV:   7    -0.100582304482E+03    0.14536E-04   -0.10076E-04  2720   0.516E-02    0.228E-01
DAV:   8    -0.100582302088E+03    0.23945E-05   -0.98246E-06  1944   0.209E-02
   1 F= -.10058230E+03 E0= -.10058230E+03  d E =-.159018E-28

RbH, as DFT relaxed it:
Fm-3m; a 5.955, b 5.955, c 5.955, α 90.0, β 90.0, γ 90.0
Rb 4b 0.500 0.000 0.000
H 4a 0.000 0.000 0.000
Rb has 6 H at 2.98 Å.

The relaxation of RbH on the coarser k-mesh, printed by the script:
step  energy/eV  volume/Å³  force/(eV/Å)  pressure/GPa  cycles
   1  -19.82947     54.221             0        -0.342       7
   2  -19.83082     53.143             0        -0.102      11
   3   -19.8309     52.795             0         -0.02      10

VASP's OSZICAR for RbH, on the final 7×7×7 k-mesh:
       N       E                     dE             d eps       ncg     rms          rms(c)
DAV:   1    -0.198299665491E+02   -0.19830E+02   -0.23720E-01  1328   0.146E+00    0.726E+00
DAV:   2    -0.198305303697E+02   -0.56382E-03   -0.28124E-02  1984   0.461E-01    0.305E+00
DAV:   3    -0.198308704140E+02   -0.34004E-03   -0.82600E-03  1888   0.212E-01    0.361E+00
DAV:   4    -0.198311683169E+02   -0.29790E-03   -0.75408E-03  1952   0.165E-01    0.445E+00
DAV:   5    -0.198307889438E+02    0.37937E-03   -0.36602E-03  1968   0.142E-01    0.109E-01
DAV:   6    -0.198308037908E+02   -0.14847E-04   -0.12702E-05  2048   0.128E-02    0.103E-01
DAV:   7    -0.198308031911E+02    0.59965E-06   -0.81599E-07  1872   0.219E-03
   1 F= -.19830803E+02 E0= -.19830803E+02  d E =-.141753E-44

Rb4Ca3H10, as DFT relaxed it:
I4/mmm; a 4.478, b 4.478, c 32.624, α 90.0, β 90.0, γ 90.0
Rb 4e 0.000 0.000 0.569
Rb 4e 0.500 0.500 0.796
Ca 4e 0.500 0.500 0.638
Ca 2a 0.000 0.000 0.000
H 8g 0.500 0.000 0.637
H 4e 0.500 0.500 0.569
H 4e 0.500 0.500 0.708
H 4c 0.000 0.500 0.000
Rb has 9 or 12 H at 2.87–3.17 Å; Ca has 6 H at 2.24–2.29 Å.

The relaxation of Rb4Ca3H10 on the coarser k-mesh, printed by the script:
step   energy/eV  volume/Å³  force/(eV/Å)  pressure/GPa  cycles
   1  -140.94517    330.932        0.0232         -0.33       9
   2  -140.94658    324.357        0.0241         0.134      14
   3  -140.94953    327.131        0.0041        -0.047      13

VASP's OSZICAR for Rb4Ca3H10, on the final 5×5×2 k-mesh:
       N       E                     dE             d eps       ncg     rms          rms(c)
DAV:   1    -0.140930848602E+03   -0.14093E+03   -0.19604E+00  2224   0.749E+00    0.243E+00
DAV:   2    -0.140952978983E+03   -0.22130E-01   -0.25517E-01  4268   0.279E+00    0.276E+00
DAV:   3    -0.140953075726E+03   -0.96743E-04   -0.20412E-02  4056   0.948E-01    0.254E+00
DAV:   4    -0.140961643838E+03   -0.85681E-02   -0.12861E-02  3576   0.519E-01    0.372E+00
DAV:   5    -0.140949493492E+03    0.12150E-01   -0.40478E-02  3324   0.868E-01    0.100E+00
DAV:   6    -0.140950193041E+03   -0.69955E-03   -0.13971E-02  3896   0.437E-01    0.237E+00
DAV:   7    -0.140950264707E+03   -0.71666E-04   -0.93791E-04  3804   0.145E-01    0.236E+00
DAV:   8    -0.140950300681E+03   -0.35974E-04   -0.69066E-05  3440   0.397E-02    0.271E+00
DAV:   9    -0.140950001754E+03    0.29893E-03   -0.54813E-04  2924   0.901E-02    0.118E+00
DAV:  10    -0.140949988658E+03    0.13096E-04   -0.21484E-04  3696   0.547E-02    0.379E-01
DAV:  11    -0.140949990525E+03   -0.18669E-05   -0.15329E-05  2608   0.209E-02
   1 F= -.14094999E+03 E0= -.14094999E+03  d E =-.972370E-28
